# Self-consistent phonons for S2: KLuBr4

Its self-consistent runs, the preliminary ones and those for corrections included. Energies and band edges depend on the cutoff and k-points, and different programs and functionals share no zero. A gap that is reported also takes in k-points off these meshes
| Program | Functional | Cutoff (eV) | Cell | Å³/atom | k-points | Energy (eV) | Band edges on its mesh (eV) | Pressure (GPa) | Largest force (eV/Å) |
| --- | --- | --- | --- | --- | --- | --- | --- | --- | --- |
| Our DFT code | r2scan+rvv10 | 500 | K4Lu4Br16 | 33.691 | 6 | −109843.32368 | 2.3522 7.0480 | −0.185 | 0.0515 |
| Our DFT code | r2scan+rvv10 | 500 | K4Lu4Br16 | 33.539 | 6 | −109843.32695 | 2.3945 7.0970 | 0.005 | 0.0060 |
| Our DFT code | r2scan+rvv10 | 500 | K4Lu4Br16 | 33.539 | 21 | −109843.32723 | 2.3945 7.0886 | 0.005 | 0.0061 |
| Our DFT code | r2scan+rvv10 | 500 | K4Lu4Br16 | 33.539 | 4 | −109843.32736 | 2.3308 7.1092 | 0.005 | 0.0061 |
| Our DFT code | r2scan+rvv10 | 500 | K8Lu8Br32 | 35.337 | 2 | −219681.88976 | 2.2478 6.3599 | 0.569 | 2.3475 |
| Our DFT code | r2scan+rvv10 | 500 | K8Lu8Br32 | 35.337 | 2 | −219682.88046 | 2.5246 6.5909 | −0.095 | 2.6437 |
| Our DFT code | r2scan+rvv10 | 500 | K8Lu8Br32 | 35.337 | 2 | −219682.38711 | 2.3651 6.5178 | −0.244 | 2.1316 |
| Our DFT code | r2scan+rvv10 | 500 | K8Lu8Br32 | 35.337 | 2 | −219682.87186 | 2.2011 6.4362 | 0.861 | 4.7756 |
| Our DFT code | r2scan+rvv10 | 500 | K8Lu8Br32 | 35.337 | 2 | −219682.38751 | 2.1615 6.2284 | −0.515 | 2.0535 |
| Our DFT code | r2scan+rvv10 | 500 | K8Lu8Br32 | 35.337 | 2 | −219682.90265 | 2.2059 6.3797 | −0.399 | 1.7293 |
| Our DFT code | r2scan+rvv10 | 500 | K8Lu8Br32 | 35.337 | 2 | −219681.37606 | 2.6236 6.4211 | 0.046 | 2.7382 |
| Our DFT code | r2scan+rvv10 | 500 | K8Lu8Br32 | 35.337 | 2 | −219682.83542 | 2.2384 6.4226 | −0.458 | 3.2617 |
| Our DFT code | r2scan+rvv10 | 500 | K8Lu8Br32 | 35.337 | 2 | −219683.09674 | 2.3936 6.5769 | −0.156 | 1.9550 |
| Our DFT code | r2scan+rvv10 | 500 | K8Lu8Br32 | 35.337 | 2 | −219683.61571 | 2.2024 6.4080 | −0.246 | 1.5653 |
| Our DFT code | r2scan+rvv10 | 500 | K8Lu8Br32 | 35.337 | 2 | −219682.78020 | 2.1731 6.4710 | −0.503 | 2.2835 |
| Our DFT code | r2scan+rvv10 | 500 | K8Lu8Br32 | 35.337 | 2 | −219681.63250 | 2.3577 6.1077 | 0.238 | 2.8543 |
| Our DFT code | r2scan+rvv10 | 500 | K8Lu8Br32 | 35.337 | 2 | −219682.75311 | 2.3948 6.3213 | −1.069 | 1.8761 |
| Our DFT code | r2scan+rvv10 | 500 | K8Lu8Br32 | 35.337 | 2 | −219682.31399 | 2.4386 6.3262 | −0.446 | 2.2593 |
